# Thermal conductivity of the lattice: CsAlSnAs2, polymorph F2

The nominal charges in CsAlSnAs2 are Cs +1, Al +3, Sn +2 and As -3.

Thermal conductivity of the lattice of polymorph F2, from three-phonon and isotope scattering in the learned potential (phono3py, relaxation times, with the terms between branches)
Polymorph F2 is an ensemble of orderings. The values are for ordering F2-5 (P-1, 40 atoms) and ordering F2-1 (P2_1/m, 20 atoms), which stand for 52% and 44% of its weight at 300 K, each for itself and for any uncalculated orderings that are assigned to it. Its values are their averages with those weights, scaled to add up to one, at every temperature, and a spread is their weighted standard deviation. Each is a periodic ordering, so disorder within a crystal isn't included.
| T (K) | Mean over directions (W/(m K)) | Share from coherence between branches | Spread among orderings |
| --- | --- | --- | --- |
| 100 | 3.84 | 3% | 0.52 |
| 200 | 1.99 | 7% | 0.26 |
| 300 | 1.39 | 11% | 0.16 |
| 600 | 0.794 | 21% | 0.071 |
| 900 | 0.597 | 30% | 0.042 |

At 300 K, in W/(m K)
| Mean | Error bar | Along a in ordering F2-5 | Along b in ordering F2-5 | Along c in ordering F2-5 | Mean with 30 nm grains |
| --- | --- | --- | --- | --- | --- |
| 1.39 | ±0.21 | 1.85 | 0.972 | 0.957 | 0.922 |

Sources of the error bar of ordering F2-5, added in quadrature
| Source | Arithmetic | Change (W/(m K)) |
| --- | --- | --- |
| Mesh, carried on to an endless one | (1.242 − 1.204)/(∛(120/45) − 1) | 0.098 |
| Range of the constants | 1.238 − 1.204 | 0.034 |

Diffusivity κ/C and effusivity √(κC) of ordering F2-5, from the mean conductivity and the harmonic heat capacity
| T (K) | κ (W/(m K)) | C (MJ/(m³ K)) | Diffusivity (mm²/s) | Effusivity (W √s/(m² K)) |
| --- | --- | --- | --- | --- |
| 100 | 3.36 | 0.917 | 3.67 | 1760 |
| 300 | 1.24 | 1.29 | 0.965 | 1260 |
| 600 | 0.730 | 1.35 | 0.541 | 990 |

The modes of ordering F2-5 at 300 K, with medians weighted by the heat carried as particles
| Median frequency (THz) | Speed (km/s) | Lifetime (ps) | Mean free path (nm) |
| --- | --- | --- | --- |
| 1.1 | 1.46 | 13 | 20 |

Anharmonicity of ordering F2-5
| T (K) | Width ÷ frequency, capped at 100%, mean by heat capacity | Heat capacity in overdamped modes | Anharmonic share of the rms force |
| --- | --- | --- | --- |
| 100 | 0.4% | 0.0% | 13% |
| 300 | 1.1% | 0.0% | 20% |
| 600 | 2.2% | 0.0% | 26% |

Limits and warnings
The bar is the mean's alone, and covers the mesh and the range of the third-order constants, but those constants weren't tested against DFT for ordering F2-5 or ordering F2-1. It doesn't cover the harmonic supercell's size, four-phonon scattering, the shift of frequencies with temperature or defects, which may matter more.
The error bar is the weighted mean of the orderings' own, which are 0.104 for ordering F2-5 and 0.340 for ordering F2-1.
A screw axis or glide plane pairs bands on the zone's faces. Where the mesh has points there, their heat can be counted as coherence, so that share may be too high and the particle part too low. The total is hardly affected, but the figures for grains and free paths rest on the particle part.
No separate long-range electric term is added to the phonons, so the splitting of longitudinal from transverse optical modes is missing at Γ and rough near it.
The values are for a perfect crystal, and assume that the phase survives at each temperature.

Wall time and hardware
The test of anharmonicity, the third-order constants and phono3py's three runs, in the learned potential, for ordering F2-5 (40 atoms in the cell): 945 s on one H100 and 20 CPU cores, both shared with up to five other calculations.
The test of anharmonicity, the third-order constants and phono3py's three runs, in the learned potential, for ordering F2-1 (20 atoms in the cell): 277 s on one H100 and 20 CPU cores, both shared with up to five other calculations.


